# Thermal conductivity of the lattice: Sr3Y13Al4, polymorph S6

The DFT runs are in VASP (r²SCAN+rVV10).

Sr3Y13Al4 is treated as an alloy, with no charges.

Thermal conductivity of the lattice of polymorph S6, from three-phonon and isotope scattering in the learned potential (phono3py, relaxation times, with the terms between branches)
| T (K) | Mean over directions (W/(m K)) | Share from coherence between branches |
| --- | --- | --- |
| 100 | 2.17 | 8% |
| 200 | 1.25 | 21% |
| 300 | 0.953 | 31% |
| 600 | 0.660 | 50% |
| 900 | 0.556 | 61% |

At 300 K, in W/(m K)
| Mean | Error bar | Along a | Along b | Along c | Mean with 30 nm grains |
| --- | --- | --- | --- | --- | --- |
| 0.95 | ±0.23 | 1.73 | 0.600 | 0.536 | 0.790 |

Sources of the error bar of S6, added in quadrature
| Source | Arithmetic | Change (W/(m K)) |
| --- | --- | --- |
| Mesh, carried on to an endless one | (0.953 − 0.877)/(∛(168/66) − 1) | 0.208 |
| Range of the constants | 0.900 − 0.877 | 0.023 |
| The potential against DFT, in the particle part | 0.655 × (1.03²/0.98^3.5 − 1) | 0.091 |
| The potential against DFT, in the coherence | 0.298 × (1/√0.98 − 1) | 0.003 |

Diffusivity κ/C and effusivity √(κC) of S6, from the mean conductivity and the harmonic heat capacity
| T (K) | κ (W/(m K)) | C (MJ/(m³ K)) | Diffusivity (mm²/s) | Effusivity (W √s/(m² K)) |
| --- | --- | --- | --- | --- |
| 100 | 2.17 | 0.982 | 2.21 | 1460 |
| 300 | 0.953 | 1.26 | 0.756 | 1100 |
| 600 | 0.660 | 1.30 | 0.509 | 920 |

The modes of S6 at 300 K, with medians weighted by the heat carried as particles
| Median frequency (THz) | Speed (km/s) | Lifetime (ps) | Mean free path (nm) |
| --- | --- | --- | --- |
| 1.6 | 1.30 | 4.4 | 5.5 |

Anharmonicity of S6
| T (K) | Width ÷ frequency, capped at 100%, mean by heat capacity | Heat capacity in overdamped modes | Anharmonic share of the rms force |
| --- | --- | --- | --- |
| 100 | 0.6% | 0.0% | 13% |
| 300 | 2.0% | 0.0% | 21% |
| 600 | 3.9% | 0.0% | 30% |

The potential's forces over r²SCAN+rVV10's, in a shaken cell of S6
| Part | Ratio | Rms miss |
| --- | --- | --- |
| Harmonic | 0.98 | 5% |
| Anharmonic | 1.03 | 15% |

Limits and warnings
The bar is the mean's alone, and covers the mesh and the range of the third-order constants, and the potential's difference from DFT. It doesn't cover the harmonic supercell's size, four-phonon scattering, the shift of frequencies with temperature or defects, which may matter more.
This is the lattice's part alone. If it is a metal, as in the DFT that relaxed it, the electrons carry heat too and scatter the phonons, and both are left out.
The values are for a perfect crystal, and assume that the phase survives at each temperature.

Wall time and hardware
The test of anharmonicity, the third-order constants and phono3py's three runs, in the learned potential, for S6 (40 atoms in the cell): 1,785 s on one H100 and 20 CPU cores, both shared with up to five other calculations.
Three self-consistent points with forces in r²SCAN+rVV10 (VASP, without symmetry), for S6 (40 atoms in the cell): 49 min on 60 CPU cores.




Further known sources of error: the mesh of k-points or wave vectors.